# Thermodynamic integration for S1: ZrBClO3

Its self-consistent runs, the preliminary ones and those for corrections included. Energies and band edges depend on the cutoff and k-points, and different programs and functionals share no zero
| Program | Functional | Cutoff (eV) | Cell | Å³/atom | k-points | Energy (eV) | Pressure (GPa) | Largest force (eV/Å) |
| --- | --- | --- | --- | --- | --- | --- | --- | --- |
| VASP | r2scan+rvv10 | 600 | Zr4B4O12Cl4 | 14.894 | 12 | −289.23568 | −0.006 | 0.0324 |
| VASP | r2scan+rvv10 | 600 | Zr8B8O24Cl8 | 15.592 | 5 | −570.22522 | −1.622 | 6.0052 |
| VASP | r2scan+rvv10 | 600 | Zr8B8O24Cl8 | 14.802 | 5 | −569.88210 | −3.102 | 5.3674 |
| VASP | r2scan+rvv10 | 600 | Zr8B8O24Cl8 | 25.376 | 5 | −544.38807 | −1.327 | 6.8035 |
| VASP | r2scan+rvv10 | 600 | Zr8B8O24Cl8 | 14.857 | 6 | −568.78291 | −4.714 | 5.7991 |
| VASP | r2scan+rvv10 | 600 | Zr8B8O24Cl8 | 14.281 | 5 | −572.58775 | 3.852 | 5.1392 |
| VASP | r2scan+rvv10 | 600 | Zr8B8O24Cl8 | 17.597 | 5 | −551.96321 | −1.603 | 8.7611 |
| VASP | r2scan+rvv10 | 600 | Zr8B8O24Cl8 | 22.079 | 5 | −546.21954 | −2.927 | 7.8321 |
| VASP | r2scan+rvv10 | 600 | Zr8B8O24Cl8 | 15.486 | 6 | −566.80870 | 1.155 | 9.4596 |
| VASP | r2scan+rvv10 | 600 | Zr8B8O24Cl8 | 23.391 | 5 | −549.00768 | −1.590 | 8.5171 |
| VASP | r2scan+rvv10 | 600 | Zr8B8O24Cl8 | 21.755 | 5 | −532.53130 | −3.198 | 7.3300 |
| VASP | r2scan+rvv10 | 600 | Zr8B8O24Cl8 | 14.568 | 5 | −574.77668 | 2.132 | 3.4963 |
| VASP | r2scan+rvv10 | 600 | Zr8B8O24Cl8 | 22.352 | 6 | −545.14111 | −2.203 | 9.3552 |
| VASP | r2scan+rvv10 | 600 | Zr8B8O24Cl8 | 14.695 | 5 | −560.51126 | −2.446 | 7.3029 |
